# A shear to the peak of the stress for S44: KSe5Br3N4O3

Its self-consistent runs, the preliminary ones and those for corrections included. Energies and band edges depend on the cutoff and k-points, and different programs and functionals share no zero. A gap that is reported also takes in k-points off these meshes
| Program | Functional | Cutoff (eV) | Cell | Å³/atom | k-points | Energy (eV) | Band edges on its mesh (eV) | Pressure (GPa) | Largest force (eV/Å) |
| --- | --- | --- | --- | --- | --- | --- | --- | --- | --- |
| Our DFT code | r2scan+rvv10 | 500 | K2N8Se10Br6O6 | 25.489 | 7 | −81084.72332 | 2.3540 3.7709 | 0.000 | 0.0011 |
| Our DFT code | r2scan+rvv10 | 500 | K2N8Se10Br6O6 | 25.489 | 31 | −81084.72351 | 2.3565 3.7662 | 0.000 | 0.0013 |
| Our DFT code | r2scan+rvv10 | 500 | K2N8Se10Br6O6 | 25.489 | 13 | −81084.72277 | 2.3552 3.7682 | 0.001 | 0.0011 |
| Our DFT code | r2scan+rvv10 | 500 | K2N8Se10Br6O6 | 25.744 | 13 | −81084.71920 | 2.2562 3.6892 | −0.076 | 0.0012 |
| Our DFT code | r2scan+rvv10 | 500 | K2N8Se10Br6O6 | 25.744 | 13 | −81084.71829 | 2.2622 3.6947 | −0.088 | 0.0011 |
| Our DFT code | r2scan+rvv10 | 500 | K2N8Se10Br6O6 | 25.744 | 13 | −81084.72084 | 2.2691 3.6907 | −0.058 | 0.0012 |
| Our DFT code | r2scan+rvv10 | 500 | K2N8Se10Br6O6 | 25.489 | 13 | −81084.72166 | 2.3607 3.7785 | −0.005 | 0.0006 |
| Our DFT code | r2scan+rvv10 | 500 | K2N8Se10Br6O6 | 25.489 | 13 | −81084.72188 | 2.3564 3.7682 | −0.005 | 0.0014 |
| Our DFT code | r2scan+rvv10 | 500 | K2N8Se10Br6O6 | 25.511 | 13 | −81084.72283 | 2.3484 3.7607 | −0.001 | 0.0020 |
| Our DFT code | r2scan+rvv10 | 500 | K2N8Se10Br6O6 | 25.576 | 13 | −81084.71325 | 2.3355 3.7335 | 0.007 | 0.0014 |
| Our DFT code | r2scan+rvv10 | 500 | K2N8Se10Br6O6 | 25.607 | 13 | −81084.71336 | 2.3219 3.7215 | −0.000 | 0.0019 |
| Our DFT code | r2scan+rvv10 | 500 | K2N8Se10Br6O6 | 25.734 | 13 | −81084.68399 | 2.2876 3.6757 | 0.022 | 0.0011 |
| Our DFT code | r2scan+rvv10 | 500 | K2N8Se10Br6O6 | 25.832 | 13 | −81084.68470 | 2.2491 3.6420 | −0.001 | 0.0013 |
| Our DFT code | r2scan+rvv10 | 500 | K2N8Se10Br6O6 | 25.847 | 13 | −81084.68484 | 2.2418 3.6369 | −0.003 | 0.0009 |
| Our DFT code | r2scan+rvv10 | 500 | K2N8Se10Br6O6 | 25.851 | 13 | −81084.68487 | 2.2401 3.6359 | −0.001 | 0.0008 |
| Our DFT code | r2scan+rvv10 | 500 | K2N8Se10Br6O6 | 26.095 | 13 | −81084.64474 | 2.1531 3.5549 | 0.019 | 0.0008 |
| Our DFT code | r2scan+rvv10 | 500 | K2N8Se10Br6O6 | 26.223 | 13 | −81084.64469 | 2.1182 3.5176 | 0.001 | 0.0019 |
| Our DFT code | r2scan+rvv10 | 500 | K2N8Se10Br6O6 | 26.203 | 13 | −81084.64576 | 2.1222 3.5286 | 0.000 | 0.0016 |
| Our DFT code | r2scan+rvv10 | 500 | K2N8Se10Br6O6 | 26.200 | 13 | −81084.64597 | 2.1224 3.5269 | −0.000 | 0.0016 |
| Our DFT code | r2scan+rvv10 | 500 | K2N8Se10Br6O6 | 26.548 | 13 | −81084.59135 | 2.0233 3.4156 | 0.007 | 0.0021 |
| Our DFT code | r2scan+rvv10 | 500 | K2N8Se10Br6O6 | 26.509 | 13 | −81084.59604 | 2.0289 3.4341 | 0.004 | 0.0010 |
| Our DFT code | r2scan+rvv10 | 500 | K2N8Se10Br6O6 | 26.524 | 13 | −81084.59620 | 2.0245 3.4288 | 0.000 | 0.0008 |
| Our DFT code | r2scan+rvv10 | 500 | K2N8Se10Br6O6 | 26.849 | 13 | −81084.55190 | 1.9256 3.3340 | 0.002 | 0.0011 |
| Our DFT code | r2scan+rvv10 | 500 | K2N8Se10Br6O6 | 26.821 | 13 | −81084.55421 | 1.9303 3.3483 | −0.003 | 0.0013 |
| Our DFT code | r2scan+rvv10 | 500 | K2N8Se10Br6O6 | 26.746 | 13 | −81084.55644 | 1.9480 3.3758 | −0.009 | 0.0018 |
| Our DFT code | r2scan+rvv10 | 500 | K2N8Se10Br6O6 | 26.661 | 13 | −81084.55716 | 1.9714 3.4036 | −0.002 | 0.0010 |
| Our DFT code | r2scan+rvv10 | 500 | K2N8Se10Br6O6 | 26.664 | 13 | −81084.55710 | 1.9704 3.4015 | −0.001 | 0.0021 |
| Our DFT code | r2scan+rvv10 | 500 | K2N8Se10Br6O6 | 26.362 | 13 | −81084.62160 | 2.0729 3.4772 | −0.002 | 0.0011 |
| Our DFT code | r2scan+rvv10 | 500 | K2N8Se10Br6O6 | 26.360 | 13 | −81084.62172 | 2.0736 3.4770 | −0.001 | 0.0007 |
| Our DFT code | r2scan+rvv10 | 500 | K2N8Se10Br6O6 | 26.687 | 13 | −81084.57261 | 1.9757 3.3816 | 0.003 | 0.0007 |
| Our DFT code | r2scan+rvv10 | 500 | K2N8Se10Br6O6 | 26.683 | 13 | −81084.57289 | 1.9756 3.3864 | 0.002 | 0.0013 |
| Our DFT code | r2scan+rvv10 | 500 | K2N8Se10Br6O6 | 26.683 | 13 | −81084.57298 | 1.9750 3.3882 | −0.001 | 0.0009 |
| Our DFT code | r2scan+rvv10 | 500 | K2N8Se10Br6O6 | 26.280 | 13 | −81084.63415 | 2.0972 3.5020 | −0.002 | 0.0015 |
